# Excerpts of the DFT runs: La2GaCu10Si5Sb6

Calculated with VASP (r²SCAN+rVV10).

La2GaCu10Si5Sb6 is treated as an alloy, with no charges.

VASP, the last line of OSZICAR for every state that had DFT:
polymorph F1, state F1-1, 24 atoms: 1 F= -.37501069E+03 E0= -.37499290E+03  d E =-.355780E-01
    E0 / atoms = -374.99290 / 24 = -15.62470 eV
polymorph F1-2, state F1-2, 48 atoms: 1 F= -.74985364E+03 E0= -.74981640E+03  d E =-.744790E-01
    E0 / atoms = -749.81640 / 48 = -15.62118 eV
polymorph F1, state F1-11, 48 atoms: 1 F= -.74967711E+03 E0= -.74964188E+03  d E =-.704558E-01
    E0 / atoms = -749.64188 / 48 = -15.61754 eV
polymorph S19, state S19, 24 atoms: 1 F= -.37477196E+03 E0= -.37475508E+03  d E =-.337531E-01
    E0 / atoms = -374.75508 / 24 = -15.61480 eV
polymorph F1, state F1-SQS, 48 atoms: 1 F= -.74422891E+03 E0= -.74418859E+03  d E =-.806302E-01
    E0 / atoms = -744.18859 / 48 = -15.50393 eV

VASP's OSZICAR for state F1-1:
       N       E                     dE             d eps       ncg     rms          rms(c)
DAV:   1    -0.375010801037E+03   -0.37501E+03   -0.31148E-03 26640   0.320E-01    0.574E-01
DAV:   2    -0.375010881373E+03   -0.80337E-04   -0.81376E-04 24792   0.389E-01    0.574E-01
DAV:   3    -0.375010853135E+03    0.28238E-04   -0.24048E-04 25704   0.248E-01    0.580E-01
DAV:   4    -0.375010947887E+03   -0.94752E-04   -0.11073E-04 24296   0.175E-01    0.796E-01
DAV:   5    -0.375010782097E+03    0.16579E-03   -0.16357E-04 21848   0.188E-01    0.143E-01
DAV:   6    -0.375010698618E+03    0.83478E-04   -0.16393E-04 19544   0.278E-01    0.621E-02
DAV:   7    -0.375010691972E+03    0.66461E-05   -0.38282E-05 17272   0.519E-02
   1 F= -.37501069E+03 E0= -.37499290E+03  d E =-.355780E-01

VASP's OUTCAR for state F1-1, positions and forces, with the atoms in the order Si Si Si Si Si Cu Cu Cu Cu Cu Cu Cu Cu Cu Cu Ga Sb Sb Sb Sb Sb Sb La La:
 POSITION                                       TOTAL-FORCE (eV/Angst)
 -----------------------------------------------------------------------------------
     -0.55654     -0.00000    -11.25887         0.038586      0.000000      0.043169
     -3.90451     -2.06585    -11.37249        -0.032934      0.000000      0.007994
     -0.21225     -2.06585     -0.77163        -0.017220      0.000000      0.026236
     -3.80708     -0.00000     -9.91718        -0.019712     -0.000000     -0.007487
     -0.45671     -2.06585     -9.77873         0.020588      0.000000      0.005868
     -0.92723     -2.06585     -7.35592         0.008400      0.000000      0.003622
     -4.83434      0.00000     -5.58387         0.005995     -0.000000     -0.012995
     -2.93198     -2.06585     -9.06586         0.014003     -0.000000     -0.001514
     -2.66797     -0.00000    -17.63651        -0.009178     -0.000000     -0.000212
     -4.96129     -2.06585     -1.30435         0.011349      0.000000      0.015245
      0.20395     -2.06585     -3.03348        -0.002033     -0.000000     -0.015979
     -1.42171     -2.06585    -12.08222        -0.000276     -0.000000     -0.019251
     -2.91742      0.00000    -12.27197        -0.000329     -0.000000     -0.011906
     -1.44109     -0.00000     -8.87646         0.004032      0.000000      0.008315
     -3.44844     -2.06585    -13.74526         0.004515      0.000000      0.007608
     -1.42183     -2.06585     -4.76978        -0.009581     -0.000000     -0.032750
      0.50401     -2.06585    -13.94475        -0.018113     -0.000000     -0.001288
     -2.35978     -0.00000     -6.28402         0.017820      0.000000      0.014366
     -4.30857     -2.06585     -3.91117        -0.004227      0.000000      0.004527
     -2.33876     -0.00000    -15.03625         0.008466      0.000000      0.002616
     -4.91504     -2.06585     -7.31869        -0.066874     -0.000000     -0.013723
     -1.20593     -2.06585    -18.11355        -0.006340      0.000000      0.003839
      0.87533     -0.00000    -16.54493         0.025300      0.000000      0.010515
     -2.17961      0.00000     -2.40205         0.027763     -0.000000     -0.036817
 -----------------------------------------------------------------------------------
    total drift:                                0.003060     -0.000329      0.009616
